# More states and competing phases in DFT: Mg5V4SeS12

DFT here is VASP in r²SCAN+rVV10.

MgS2, as DFT relaxed it:
Pa-3; a 6.076, b 6.076, c 6.076, α 90.0, β 90.0, γ 90.0
Mg 4a 0.500 0.500 0.000
S 8c 0.099 0.901 0.401
Mg has 6 S at 2.58 Å; S–S contacts of 2.09 Å.

The relaxation of MgS2 on the coarser k-mesh, printed by the script:
step  energy/eV  volume/Å³  force/(eV/Å)  pressure/GPa  cycles
   1  -92.43276    228.368        0.0263        -1.156       7
   2  -92.44794    223.831        0.0326         0.188       9
   3  -92.44836    224.301        0.0015         0.092      10

VASP's OSZICAR for MgS2, on the final 4×4×4 k-mesh:
       N       E                     dE             d eps       ncg     rms          rms(c)
DAV:   1    -0.924427376520E+02   -0.92443E+02   -0.21627E+00  1072   0.645E+00    0.226E+00
DAV:   2    -0.924485621171E+02   -0.58245E-02   -0.47562E-02  1336   0.987E-01    0.159E+00
DAV:   3    -0.924479785001E+02    0.58362E-03   -0.73757E-03  1208   0.418E-01    0.308E-01
DAV:   4    -0.924479517809E+02    0.26719E-04   -0.92899E-04  1320   0.139E-01    0.474E-02
DAV:   5    -0.924479305592E+02    0.21222E-04   -0.13841E-04  1288   0.431E-02    0.253E-02
DAV:   6    -0.924479433682E+02   -0.12809E-04   -0.14006E-05  1080   0.154E-02    0.135E-02
DAV:   7    -0.924479441052E+02   -0.73694E-06   -0.18307E-06   696   0.781E-03
   1 F= -.92447944E+02 E0= -.92447944E+02  d E =-.260515E-18

V7S12, as DFT relaxed it:
C2/m; a 5.519, b 9.560, c 12.056, α 90.0, β 98.8, γ 90.0
V 4i 0.084 0.000 0.251
V 8j 0.583 0.167 0.251
V 2a 0.000 0.000 0.000
S 4i 0.291 0.000 0.872
S 8j 0.791 0.167 0.872
S 4i 0.208 0.000 0.627
S 8j 0.710 0.166 0.627
V has 6 S at 2.34–2.39 Å.

The relaxation of V7S12 on the coarser k-mesh, printed by the script:
step   energy/eV  volume/Å³  force/(eV/Å)  pressure/GPa  cycles
   1   -226.1187    324.233        0.1434        -1.813      30
   2  -226.16027    317.775         0.143        -1.139      13
   3  -226.17647    313.095        0.0141         0.287      15
   4  -226.17774    314.342        0.0075         0.131      16

VASP's OSZICAR for V7S12, on the final 7×7×3 k-mesh:
       N       E                     dE             d eps       ncg     rms          rms(c)
DAV:   1     0.338300962702E+04    0.33830E+04   -0.75058E+04 21608   0.192E+03
DAV:   2     0.393330495962E+03   -0.29897E+04   -0.28609E+04 32648   0.123E+03
DAV:   3    -0.216855999522E+03   -0.61019E+03   -0.57256E+03 36232   0.692E+02
DAV:   4    -0.309840490003E+03   -0.92984E+02   -0.88540E+02 35640   0.319E+02
DAV:   5    -0.321804808205E+03   -0.11964E+02   -0.11603E+02 36664   0.973E+01
DAV:   6    -0.323685568360E+03   -0.18808E+01   -0.18232E+01 36320   0.239E+01    0.472E+01
DAV:   7    -0.225886776356E+03    0.97799E+02   -0.94484E+01 31736   0.116E+02    0.229E+01
DAV:   8    -0.228705950322E+03   -0.28192E+01   -0.49746E+01 34024   0.654E+01    0.240E+01
DAV:   9    -0.225565955125E+03    0.31400E+01   -0.74990E+00 33488   0.275E+01    0.165E+01
DAV:  10    -0.225840172658E+03   -0.27422E+00   -0.23892E+00 34576   0.163E+01    0.142E+01
DAV:  11    -0.226167100806E+03   -0.32693E+00   -0.35740E+00 35776   0.186E+01    0.599E+00
DAV:  12    -0.226134496165E+03    0.32605E-01   -0.11100E+00 34800   0.136E+01    0.413E+00
DAV:  13    -0.226180482311E+03   -0.45986E-01   -0.44494E-01 35080   0.811E+00    0.282E+00
DAV:  14    -0.226193378411E+03   -0.12896E-01   -0.48751E-01 34656   0.884E+00    0.150E+00
DAV:  15    -0.226183240788E+03    0.10138E-01   -0.11049E-01 34016   0.483E+00    0.735E-01
DAV:  16    -0.226186122897E+03   -0.28821E-02   -0.27046E-02 35736   0.137E+00    0.381E-01
DAV:  17    -0.226189296251E+03   -0.31734E-02   -0.84622E-03 34888   0.759E-01    0.359E-01
DAV:  18    -0.226191102719E+03   -0.18065E-02   -0.65988E-03 34872   0.917E-01    0.217E-01
DAV:  19    -0.226192620245E+03   -0.15175E-02   -0.32812E-03 35200   0.440E-01    0.184E-01
DAV:  20    -0.226193776395E+03   -0.11562E-02   -0.34401E-03 34280   0.449E-01    0.130E-01
DAV:  21    -0.226194429287E+03   -0.65289E-03   -0.19815E-03 36032   0.359E-01    0.100E-01
DAV:  22    -0.226194805215E+03   -0.37593E-03   -0.26044E-03 34296   0.428E-01    0.502E-02
DAV:  23    -0.226194975228E+03   -0.17001E-03   -0.60504E-04 34816   0.229E-01    0.340E-02
DAV:  24    -0.226194997122E+03   -0.21893E-04   -0.18040E-04 27880   0.993E-02    0.165E-02
DAV:  25    -0.226195008458E+03   -0.11336E-04   -0.74338E-05 23232   0.667E-02    0.126E-02
DAV:  26    -0.226195007471E+03    0.98745E-06   -0.19312E-05 17784   0.562E-02
   1 F= -.22619501E+03 E0= -.22617133E+03  d E =-.473496E-01  mag=     4.4327

V2S9, as DFT relaxed it:
C2/c; a 10.052, b 11.903, c 7.700, α 90.0, β 95.6, γ 90.0
V 8f 0.369 0.233 0.087
S 8f 0.441 0.155 0.526
S 8f 0.602 0.697 0.604
S 8f 0.766 0.089 0.549
S 8f 0.834 0.154 0.333
S 4e 0.500 0.090 0.250
V has 8 S at 2.37–2.51 Å; V–V contacts of 2.66 Å; S–S contacts of 2.02–2.39 Å.

The relaxation of V2S9 on the coarser k-mesh, printed by the script:
step   energy/eV  volume/Å³  force/(eV/Å)  pressure/GPa  cycles
   1  -215.98937    565.477        0.2728        -0.735      10
   2  -216.07344    554.226        0.2819        -0.706      11
   3  -216.19622    538.383        0.2952        -0.618      11
   4  -216.31367    523.396        0.2999        -0.527      11
   5  -216.43159    507.723         0.296        -0.391      11
   6  -216.55328    490.265        0.2727        -0.179      11
   7   -216.6452      473.7        0.2122         0.075      11
   8  -216.69351    458.082        0.0881         0.246      11
   9  -216.67846    455.341        0.0992         0.181      12
  10   -216.6965     458.47        0.0089         0.051      12

VASP's OSZICAR for V2S9, on the final 3×3×3 k-mesh:
       N       E                     dE             d eps       ncg     rms          rms(c)
DAV:   1    -0.216728851638E+03   -0.21673E+03   -0.46708E+00  3656   0.143E+01    0.374E+00
DAV:   2    -0.216819216433E+03   -0.90365E-01   -0.52792E-01  4088   0.136E+01    0.363E+00
DAV:   3    -0.216694145701E+03    0.12507E+00   -0.17149E-01  3928   0.972E+00    0.210E+00
DAV:   4    -0.216695318246E+03   -0.11725E-02   -0.66222E-02  3784   0.162E+00    0.312E-01
DAV:   5    -0.216694288672E+03    0.10296E-02   -0.54556E-03  3952   0.720E-01    0.138E-01
DAV:   6    -0.216694269188E+03    0.19484E-04   -0.13055E-03  3624   0.210E-01    0.430E-02
DAV:   7    -0.216694270566E+03   -0.13781E-05   -0.13980E-04  3376   0.110E-01    0.261E-02
DAV:   8    -0.216694288934E+03   -0.18368E-04   -0.26315E-05  2616   0.413E-02    0.783E-03
DAV:   9    -0.216694289417E+03   -0.48261E-06   -0.49198E-06  1800   0.496E-02
   1 F= -.21669429E+03 E0= -.21669429E+03  d E =-.456456E-13

V2Se9, as DFT relaxed it:
C2/c; a 10.504, b 12.541, c 8.134, α 90.0, β 95.5, γ 90.0
V 8f 0.368 0.233 0.083
Se 8f 0.440 0.152 0.539
Se 8f 0.602 0.690 0.612
Se 8f 0.764 0.086 0.557
Se 8f 0.836 0.158 0.324
Se 4e 0.500 0.088 0.250
V has 8 Se at 2.51–2.65 Å; V–V contacts of 2.75 Å; Se–Se contacts of 2.30–2.62 Å.

The relaxation of V2Se9 on the coarser k-mesh, printed by the script:
step   energy/eV  volume/Å³  force/(eV/Å)  pressure/GPa  cycles
   1  -328.01054    588.206        0.1122        -0.967      13
   2  -328.08599    576.502        0.1226        -0.833      10
   3  -328.18596    558.063        0.1047        -0.506      11
   4  -328.24705    537.058        0.0663        -0.006      11
   5  -328.24414    530.974        0.0419         0.161      10
   6  -328.25187    533.255        0.0177         0.035      12

VASP's OSZICAR for V2Se9, on the final 3×3×3 k-mesh:
       N       E                     dE             d eps       ncg     rms          rms(c)
DAV:   1    -0.328826398838E+03   -0.32883E+03   -0.38328E+00  3752   0.233E+01    0.614E+00
DAV:   2    -0.331022979130E+03   -0.21966E+01   -0.44211E+00  3984   0.430E+01    0.154E+01
DAV:   3    -0.328078974863E+03    0.29440E+01   -0.18360E+00  3800   0.388E+01    0.109E+00
DAV:   4    -0.328239871319E+03   -0.16090E+00   -0.54532E-01  3792   0.352E+00    0.837E-01
DAV:   5    -0.328238516437E+03    0.13549E-02   -0.33472E-02  3944   0.187E+00    0.372E-01
DAV:   6    -0.328240230297E+03   -0.17139E-02   -0.78977E-03  4224   0.130E+00    0.274E-01
DAV:   7    -0.328239353668E+03    0.87663E-03   -0.80456E-04  3888   0.539E-01    0.669E-02
DAV:   8    -0.328239348388E+03    0.52801E-05   -0.57638E-04  3680   0.241E-01    0.254E-02
DAV:   9    -0.328239351300E+03   -0.29123E-05   -0.23646E-05  2360   0.472E-02
   1 F= -.32823935E+03 E0= -.32823935E+03  d E =-.232624E-27

Further known sources of error: the choice of spin order or orbital filling.
